# A search for the whole electrode reaction for F1-1: K2Ca2Ge3F18

Its self-consistent runs, the preliminary ones and those for corrections included. Energies and band edges depend on the cutoff and k-points, and different programs and functionals share no zero
| Program | Functional | Cutoff (eV) | Cell | Å³/atom | k-points | Energy (eV) | Pressure (GPa) | Largest force (eV/Å) |
| --- | --- | --- | --- | --- | --- | --- | --- | --- |
| VASP | r2scan+rvv10 (spin) | 500 | Ca1F6Ge1 | 13.878 | 10 | −68.59895 |  | 0.1273 |
| VASP | r2scan+rvv10 | 600 | Ca1F6Ge1 | 13.299 | 6 | −68.59001 | 0.044 | 0.0072 |
| VASP | r2scan+rvv10 | 600 | Ca1F6Ge1 | 13.299 | 40 | −68.59061 | 0.061 | 0.0076 |
| VASP | r2scan+rvv10 (spin) | 500 | K2Ge1F6 | 13.944 | 12 | −73.98475 |  | 0.0758 |
| VASP | r2scan+rvv10 | 600 | K2Ge1F6 | 13.527 | 10 | −73.98352 | 0.031 | 0.0062 |
| VASP | r2scan+rvv10 | 600 | K2Ge1F6 | 13.527 | 27 | −73.98304 | 0.063 | 0.0064 |
| VASP | r2scan+rvv10 (spin) | 500 | Li1F1 | 8.176 | 20 | −13.27824 |  | 0.0000 |
| VASP | r2scan+rvv10 | 600 | Li1F1 | 7.865 | 16 | −13.28396 | 0.098 | 0.0000 |
| VASP | r2scan+rvv10 | 600 | Li1F1 | 7.865 | 56 | −13.28395 | −0.220 | 0.0000 |
| VASP | r2scan+rvv10 (spin) | 500 | Li30Ge8 | 15.769 | 3 | −242.70577 |  | 0.0355 |
| VASP | r2scan+rvv10 | 600 | Li30Ge8 | 15.877 | 4 | −242.95756 | 0.030 | 0.0120 |
| VASP | r2scan+rvv10 | 600 | Li30Ge8 | 15.877 | 10 | −242.91018 | −0.058 | 0.0190 |
| VASP | r2scan+rvv10 (spin) | 500 | Ca2Ge2Li4 | 20.916 | 12 | −70.63743 |  | 0.0729 |
| VASP | r2scan+rvv10 | 600 | Ca2Ge2Li4 | 20.716 | 16 | −70.66419 | 0.047 | 0.0093 |
| VASP | r2scan+rvv10 | 600 | Ca2Ge2Li4 | 20.716 | 60 | −70.65312 | 0.020 | 0.0139 |
| VASP | r2scan+rvv10 (spin) | 500 | K1 | 78.046 | 8 | −8.09404 |  | 0.0000 |
| VASP | r2scan+rvv10 (spin) | 600 | K1 | 74.975 | 16 | −8.14688 | 0.007 | 0.0000 |
| VASP | r2scan+rvv10 (spin) | 600 | K1 | 75.104 | 16 | −8.14689 | 0.002 | 0.0000 |
| VASP | r2scan+rvv10 | 600 | K1 | 74.975 | 56 | −8.15328 | −0.002 | 0.0000 |
